# Adsorption by DFT for S43: K2CrPdO5

Its self-consistent runs, the preliminary ones and those for corrections included. Energies and band edges depend on the cutoff and k-points, and different programs and functionals share no zero. A gap that is reported also takes in k-points off these meshes
| Program | Functional | Cutoff (eV) | Cell | Å³/atom | k-points | Energy (eV) | Band edges on its mesh (eV) | Pressure (GPa) | Largest force (eV/Å) |
| --- | --- | --- | --- | --- | --- | --- | --- | --- | --- |
| Our DFT code | r2scan+rvv10 | 500 | K8Pd4Cr4O20 | 15.037 | 10 | −65172.99676 | 6.8043 7.8404 | −0.041 | 0.0748 |
| Our DFT code | r2scan+rvv10 | 500 | K8Pd4Cr4O20 | 15.039 | 10 | −65172.99744 | 6.8061 7.8437 | 0.006 | 0.0084 |
| Our DFT code | r2scan+rvv10 | 500 | K8Pd4Cr4O20 | 15.039 | 30 | −65172.99743 | 6.8170 7.8425 | 0.006 | 0.0084 |
| Our DFT code | r2scan+rvv10 | 500 | O20K8Cr4Pd4 | 32.442 | 4 | −65170.95584 | 0.5104 1.6605 | −0.024 | 0.1658 |
| Our DFT code | r2scan+rvv10 | 500 | O20K8Cr4Pd4 | 32.442 | 4 | −65170.95293 | 0.5031 1.6565 | −0.039 | 0.1658 |
| Our DFT code | r2scan+rvv10 | 500 | O21K8Cr4Pd4 | 31.565 | 4 | −65736.06479 | 0.5410 1.3269 | −0.052 | 0.5550 |
| Our DFT code | r2scan+rvv10 (spin) | 500 | O21K8Cr4Pd4 | 31.565 | 4 | −65736.06608 | 0.5224 1.3377 | −0.039 | 0.6039 |
| Our DFT code | r2scan+rvv10 | 500 | O21K8Cr4Pd4 | 31.565 | 4 | −65735.58070 | 0.6447 1.4906 | 0.103 | 0.2559 |
| Our DFT code | r2scan+rvv10 (spin) | 500 | O21K8Cr4Pd4 | 31.565 | 4 | −65735.58070 | 0.6447 1.4906 | 0.103 | 0.2559 |
| Our DFT code | r2scan+rvv10 | 500 | O21K8Cr4Pd4 | 31.565 | 4 | −65735.64603 | 0.4893 1.5048 | −0.153 | 0.4706 |
| Our DFT code | r2scan+rvv10 (spin) | 500 | O21K8Cr4Pd4 | 31.565 | 4 | −65735.64603 | 0.4894 1.5046 | −0.153 | 0.4708 |
| Our DFT code | r2scan+rvv10 | 500 | O21K8Cr4Pd4 | 31.565 | 4 | −65735.64592 | 0.4924 1.5034 | −0.154 | 0.4785 |
| Our DFT code | r2scan+rvv10 (spin) | 500 | O21K8Cr4Pd4 | 31.565 | 4 | −65735.64592 | 0.4925 1.5032 | −0.154 | 0.4787 |
| Our DFT code | r2scan+rvv10 | 500 | O21K8Cr4Pd4 | 31.565 | 4 | −65735.41100 | 0.4059 1.4112 | −0.005 | 0.2015 |
| Our DFT code | r2scan+rvv10 (spin) | 500 | O21K8Cr4Pd4 | 31.565 | 4 | −65735.41100 | 0.4058 1.4111 | −0.005 | 0.2015 |
| Our DFT code | r2scan+rvv10 | 500 | O21K8Cr4Pd4 | 31.565 | 5 | −65736.07795 | 0.4966 1.2947 | −0.056 | 0.6092 |
| Our DFT code | r2scan+rvv10 | 500 | O21K8Cr4Pd4 | 31.565 | 5 | −65735.65634 | 0.5119 1.5182 | −0.080 | 0.2386 |
| Our DFT code | r2scan+rvv10 | 500 | O21K8Cr4Pd4 | 31.565 | 5 | −65735.65718 | 0.5086 1.5179 | −0.079 | 0.2237 |
| Our DFT code | r2scan+rvv10 | 500 | O21K8Cr4Pd4 | 31.565 | 5 | −65735.59543 | 0.6209 1.4933 | 0.066 | 0.2619 |
| Our DFT code | r2scan+rvv10 | 500 | O21K8Cr4Pd4 | 31.565 | 5 | −65735.42212 | 0.3955 1.4216 | 0.057 | 0.2059 |
| Our DFT code | r2scan+rvv10 | 500 | O21K8Cr4Pd4 | 31.565 | 11 | −65736.07931 | 0.4943 1.2759 | −0.056 | 0.6109 |
| Our DFT code | r2scan+rvv10 | 500 | O20K8Cr4Pd4 | 32.442 | 9 | −65170.95297 | 0.5053 1.6364 | −0.038 | 0.1604 |
| Our DFT code | r2scan+rvv10 | 500 | O20K8Cr4Pd4 | 32.442 | 5 | −65170.95284 | 0.5048 1.6582 | −0.039 | 0.1659 |
| Our DFT code | r2scan+rvv10 | 500 | O20K8Cr4Pd4 | 32.442 | 4 | −65170.95294 | 0.5031 1.6565 | −0.039 | 0.1658 |
| Our DFT code | r2scan+rvv10 (spin) | 500 | O1 | 1950.000 | 1 | −562.78598 | −7.8104 −5.3758 | 0.000 | 0.0000 |
| Our DFT code | r2scan+rvv10 (spin) | 500 | O22K8Cr4Pd4H1 | 29.946 | 4 | −66319.42270 | 0.5709 1.6013 | −0.123 | 0.3489 |
| Our DFT code | r2scan+rvv10 (spin) | 500 | O22K8Cr4Pd4H1 | 29.946 | 4 | −66318.91542 | 0.4952 0.8967 | −0.312 | 0.8869 |
| Our DFT code | r2scan+rvv10 (spin) | 500 | O22K8Cr4Pd4H1 | 29.946 | 4 | −66318.63599 | 0.7405 0.7671 | −0.318 | 0.4441 |
| Our DFT code | r2scan+rvv10 (spin) | 500 | O22K8Cr4Pd4H1 | 29.946 | 4 | −66318.62180 |  | −0.315 | 0.4502 |
| Our DFT code | r2scan+rvv10 (spin) | 500 | O22K8Cr4Pd4H1 | 29.946 | 4 | −66318.92689 | 0.5938 1.0175 | −0.018 | 0.6414 |
| Our DFT code | r2scan+rvv10 (spin) | 500 | O22K8Cr4Pd4H1 | 29.946 | 4 | −66318.92689 | 0.5938 1.0175 | −0.019 | 0.6414 |
| Our DFT code | r2scan+rvv10 (spin) | 500 | O22K8Cr4Pd4H1 | 29.946 | 5 | −66319.43849 | 0.5104 1.5690 | −0.058 | 0.3114 |
| Our DFT code | r2scan+rvv10 (spin) | 500 | O22K8Cr4Pd4H1 | 29.946 | 5 | −66319.43846 | 0.5041 1.5578 | −0.062 | 0.3097 |
| Our DFT code | r2scan+rvv10 (spin) | 500 | O22K8Cr4Pd4H1 | 29.946 | 5 | −66319.43846 | 0.4985 1.5557 | −0.065 | 0.3109 |
| Our DFT code | r2scan+rvv10 (spin) | 500 | O22K8Cr4Pd4H1 | 29.946 | 5 | −66318.75929 |  | −0.142 | 0.2559 |
| Our DFT code | r2scan+rvv10 (spin) | 500 | O22K8Cr4Pd4H1 | 29.946 | 11 | −66319.43940 | 0.5168 1.5636 | −0.058 | 0.3136 |
| Our DFT code | r2scan+rvv10 | 500 | O20K8Cr4Pd4 | 32.442 | 5 | −65170.95286 | 0.5043 1.6580 | −0.038 | 0.1659 |
| Our DFT code | r2scan+rvv10 | 500 | O1H2 | 650.000 | 1 | −599.93122 | −7.5152 −0.2824 | −0.000 | 0.0027 |
| Our DFT code | r2scan+rvv10 | 500 | H2 | 975.000 | 1 | −31.80139 | −10.7587 0.1264 | 0.000 | 0.0089 |
